# Searches of neighbouring compositions: Ca2Sn5I2O6

DFT here is VASP in r²SCAN+rVV10. “The potential” is a learned interatomic potential.

CaSn2I2O2, as DFT relaxed it:
P21/m; a 7.873, b 5.773, c 7.886, α 90.0, β 92.8, γ 90.0
Ca 2e 0.941 0.250 0.867
Sn 2e 0.740 0.250 0.242
Sn 2e 0.647 0.750 0.975
I 2e 0.459 0.750 0.309
I 2e 0.881 0.750 0.630
O 4f 0.177 0.498 0.936
Ca has 7 I/O at 2.35–3.46 Å; Sn has 3 or 4 I/O at 2.09–3.36 Å.

The relaxation of CaSn2I2O2 on the coarser k-mesh, printed by the script:
step   energy/eV  volume/Å³  force/(eV/Å)  pressure/GPa  cycles
   1   -263.9031    350.585        0.1962         0.815      11
   2   -263.9146    357.637        0.1923         0.277      14
   3  -263.92568    357.983        0.0169         0.022      15

VASP's OSZICAR for CaSn2I2O2, on the final 4×3×3 k-mesh:
       N       E                     dE             d eps       ncg     rms          rms(c)
DAV:   1    -0.263880978532E+03   -0.26388E+03   -0.37415E+00  5008   0.229E+01    0.266E+00
DAV:   2    -0.263921770494E+03   -0.40792E-01   -0.36446E-01  5040   0.885E+00    0.186E+00
DAV:   3    -0.263938882848E+03   -0.17112E-01   -0.98023E-02  5040   0.441E+00    0.767E-01
DAV:   4    -0.263940991274E+03   -0.21084E-02   -0.15952E-02  5040   0.276E+00    0.370E-01
DAV:   5    -0.263941412059E+03   -0.42078E-03   -0.61549E-03  5040   0.101E+00    0.175E-01
DAV:   6    -0.263941142891E+03    0.26917E-03   -0.99943E-04  5040   0.748E-01    0.722E-02
DAV:   7    -0.263940977005E+03    0.16589E-03   -0.25737E-04  3696   0.252E-01    0.271E-02
DAV:   8    -0.263941007712E+03   -0.30707E-04   -0.71292E-05  4160   0.146E-01    0.192E-02
DAV:   9    -0.263940934126E+03    0.73586E-04   -0.27317E-05  3352   0.510E-02    0.732E-03
DAV:  10    -0.263940938728E+03   -0.46020E-05   -0.20534E-06  2160   0.579E-02    0.269E-03
DAV:  11    -0.263940928489E+03    0.10239E-04   -0.22909E-06  2160   0.365E-02    0.162E-03
DAV:  12    -0.263940924298E+03    0.41913E-05   -0.19700E-06  2160   0.378E-02
   1 F= -.26394092E+03 E0= -.26394092E+03  d E =-.310093E-11

Sn4I6O, as DFT relaxed it:
P-1; a 7.459, b 8.823, c 24.687, α 89.4, β 87.6, γ 72.8
Sn 2i 0.930 0.885 0.875
Sn 2i 0.066 0.636 0.131
Sn 2i 0.042 0.868 0.413
Sn 2i 0.960 0.629 0.587
Sn 2i 0.800 0.932 0.024
Sn 2i 0.204 0.650 0.989
Sn 2i 0.449 0.507 0.722
Sn 2i 0.546 0.996 0.281
I 2i 0.684 0.685 0.930
I 2i 0.395 0.782 0.077
I 2i 0.216 0.819 0.525
I 2i 0.783 0.678 0.475
I 2i 0.159 0.828 0.684
I 2i 0.843 0.668 0.315
I 2i 0.635 0.964 0.603
I 2i 0.368 0.536 0.394
I 2i 0.724 0.688 0.758
I 2i 0.274 0.816 0.243
I 2i 0.225 0.562 0.847
I 2i 0.748 0.959 0.159
O 2i 0.987 0.712 0.050
O 2i 0.033 0.886 0.958
Sn has 3 to 7 I/O at 2.12–3.63 Å.

The relaxation of Sn4I6O on the coarser k-mesh, printed by the script:
step    energy/eV  volume/Å³  force/(eV/Å)  pressure/GPa  cycles
   1  -1025.62311   1490.539        0.1432         1.014      25
   2  -1025.72966   1520.541         0.141         0.538      12
   3   -1025.7808   1541.813        0.0172         0.077      17
   4  -1025.78277   1550.513        0.0115         -0.03      19

VASP's OSZICAR for Sn4I6O, on the final 3×3×1 k-mesh:
       N       E                     dE             d eps       ncg     rms          rms(c)
DAV:   1    -0.102608284366E+04   -0.10261E+04   -0.10984E+01  4616   0.374E+01    0.673E+00
DAV:   2    -0.102574106464E+04    0.34178E+00   -0.36560E+00  4656   0.180E+01    0.411E+00
DAV:   3    -0.102578706129E+04   -0.45997E-01   -0.10051E+00  5048   0.566E+00    0.351E+00
DAV:   4    -0.102583633407E+04   -0.49273E-01   -0.20225E-01  4896   0.467E+00    0.168E+00
DAV:   5    -0.102582993706E+04    0.63970E-02   -0.16565E-01  5000   0.332E+00    0.872E-01
DAV:   6    -0.102582787263E+04    0.20644E-02   -0.81601E-02  4776   0.208E+00    0.966E-01
DAV:   7    -0.102583028593E+04   -0.24133E-02   -0.27323E-02  4408   0.552E-01    0.108E+00
DAV:   8    -0.102583060721E+04   -0.32128E-03   -0.14537E-03  4344   0.303E-01    0.110E+00
DAV:   9    -0.102583093805E+04   -0.33084E-03   -0.22716E-03  3864   0.436E-01    0.112E+00
DAV:  10    -0.102584548792E+04   -0.14550E-01   -0.43134E-02  4760   0.128E+00    0.150E+00
DAV:  11    -0.102584812926E+04   -0.26413E-02   -0.15379E-02  4024   0.315E-01    0.162E+00
DAV:  12    -0.102585118953E+04   -0.30603E-02   -0.95336E-04  3832   0.248E-01    0.168E+00
DAV:  13    -0.102585381700E+04   -0.26275E-02   -0.13933E-03  4240   0.177E-01    0.183E+00
DAV:  14    -0.102585674439E+04   -0.29274E-02   -0.16463E-03  4520   0.266E-01    0.214E+00
DAV:  15    -0.102586263274E+04   -0.58883E-02   -0.30806E-03  4152   0.287E-01    0.239E+00
DAV:  16    -0.102586352669E+04   -0.89395E-03   -0.39196E-04  4296   0.836E-02    0.243E+00
DAV:  17    -0.102586394636E+04   -0.41967E-03   -0.22695E-05  2240   0.544E-02    0.243E+00
DAV:  18    -0.102586887475E+04   -0.49284E-02   -0.10052E-03  3664   0.242E-01    0.256E+00
DAV:  19    -0.102586838872E+04    0.48603E-03   -0.43231E-04  3736   0.914E-02    0.257E+00
DAV:  20    -0.102586445393E+04    0.39348E-02   -0.27808E-04  3440   0.155E-01    0.247E+00
DAV:  21    -0.102586165675E+04    0.27972E-02   -0.64926E-04  3840   0.113E-01    0.237E+00
DAV:  22    -0.102585823199E+04    0.34248E-02   -0.27842E-04  3360   0.141E-01    0.226E+00
DAV:  23    -0.102585280048E+04    0.54315E-02   -0.19437E-03  3928   0.237E-01    0.203E+00
DAV:  24    -0.102584849117E+04    0.43093E-02   -0.13583E-03  4184   0.216E-01    0.183E+00
DAV:  25    -0.102584497176E+04    0.35194E-02   -0.12249E-03  4200   0.204E-01    0.165E+00
DAV:  26    -0.102584260046E+04    0.23713E-02   -0.10160E-03  4080   0.153E-01    0.150E+00
DAV:  27    -0.102584002495E+04    0.25755E-02   -0.61144E-04  4032   0.169E-01    0.136E+00
DAV:  28    -0.102583488419E+04    0.51408E-02   -0.34859E-03  4160   0.393E-01    0.104E+00
DAV:  29    -0.102583364534E+04    0.12388E-02   -0.21615E-03  4488   0.155E-01    0.901E-01
DAV:  30    -0.102583294387E+04    0.70147E-03   -0.25037E-04  3672   0.884E-02    0.851E-01
DAV:  31    -0.102583188585E+04    0.10580E-02   -0.51593E-04  3880   0.116E-01    0.762E-01
DAV:  32    -0.102583125704E+04    0.62881E-03   -0.18773E-04  3528   0.807E-02    0.702E-01
DAV:  33    -0.102583084824E+04    0.40881E-03   -0.13363E-04  3352   0.639E-02    0.671E-01
DAV:  34    -0.102582968517E+04    0.11631E-02   -0.42834E-04  3792   0.145E-01    0.569E-01
DAV:  35    -0.102582920557E+04    0.47960E-03   -0.38541E-04  4040   0.860E-02    0.493E-01
DAV:  36    -0.102582877698E+04    0.42859E-03   -0.10777E-04  3376   0.743E-02    0.444E-01
DAV:  37    -0.102582793833E+04    0.83866E-03   -0.75052E-04  3872   0.160E-01    0.312E-01
DAV:  38    -0.102582730555E+04    0.63277E-03   -0.11083E-03  3840   0.202E-01    0.125E-01
DAV:  39    -0.102582721367E+04    0.91886E-04   -0.35237E-04  4040   0.907E-02    0.548E-02
DAV:  40    -0.102582718746E+04    0.26203E-04   -0.22817E-05  1896   0.396E-02    0.456E-02
DAV:  41    -0.102582717320E+04    0.14259E-04   -0.89546E-06  1576   0.446E-02    0.409E-02
DAV:  42    -0.102582715475E+04    0.18450E-04   -0.53674E-05  2440   0.475E-02    0.199E-02
DAV:  43    -0.102582712425E+04    0.30500E-04   -0.97355E-06  1600   0.379E-02    0.989E-03
DAV:  44    -0.102582711772E+04    0.65352E-05   -0.82247E-06  1504   0.328E-02
   1 F= -.10258271E+04 E0= -.10258271E+04  d E =-.173011E-25

Ca4I6O, as DFT relaxed it:
P21/m; a 7.019, b 4.362, c 25.453, α 90.0, β 93.6, γ 90.0
Ca 2e 0.894 0.250 0.115
Ca 2e 0.023 0.750 0.577
Ca 2e 0.848 0.250 0.971
Ca 2e 0.930 0.750 0.270
I 2e 0.615 0.750 0.064
I 2e 0.247 0.750 0.474
I 2e 0.201 0.250 0.320
I 2e 0.707 0.750 0.373
I 2e 0.663 0.250 0.220
I 2e 0.164 0.750 0.167
O 2e 0.962 0.750 0.956
Ca has 4 or 6 I/O at 2.13–3.32 Å.

The relaxation of Ca4I6O on the coarser k-mesh, printed by the script:
step   energy/eV  volume/Å³  force/(eV/Å)  pressure/GPa  cycles
   1  -442.92881    768.529        0.1216         0.248      12
   2  -442.93203    783.998        0.1167        -0.088      15
   3  -442.94618    777.707        0.0078         -0.02      13

VASP's OSZICAR for Ca4I6O, on the final 5×4×1 k-mesh:
       N       E                     dE             d eps       ncg     rms          rms(c)
DAV:   1    -0.443218067348E+03   -0.44322E+03   -0.68546E+00  3056   0.110E+01    0.528E+00
DAV:   2    -0.443035420433E+03    0.18265E+00   -0.79985E-01  3400   0.791E+00    0.301E+00
DAV:   3    -0.443060430688E+03   -0.25010E-01   -0.63755E-01  3408   0.249E+00    0.222E+00
DAV:   4    -0.443064512010E+03   -0.40813E-02   -0.34704E-01  3320   0.325E+00    0.125E+00
DAV:   5    -0.443061483037E+03    0.30290E-02   -0.73299E-02  3264   0.101E+00    0.116E+00
DAV:   6    -0.443046132773E+03    0.15350E-01   -0.48442E-02  3616   0.115E+00    0.499E-01
DAV:   7    -0.443045882559E+03    0.25021E-03   -0.13299E-02  3264   0.363E-01    0.310E-01
DAV:   8    -0.443045402657E+03    0.47990E-03   -0.53061E-03  3488   0.335E-01    0.118E-01
DAV:   9    -0.443045653990E+03   -0.25133E-03   -0.16805E-03  3192   0.271E-01    0.127E-01
DAV:  10    -0.443045459954E+03    0.19404E-03   -0.41560E-04  2800   0.133E-01    0.800E-02
DAV:  11    -0.443045422150E+03    0.37804E-04   -0.52388E-04  3328   0.826E-02    0.413E-02
DAV:  12    -0.443045424384E+03   -0.22342E-05   -0.29244E-05  2544   0.219E-02
   1 F= -.44304542E+03 E0= -.44304542E+03  d E =-.280133E-25

CaSn3I2O3, as DFT relaxed it:
P-1; a 6.414, b 7.811, c 9.452, α 101.1, β 99.2, γ 107.4
Ca 2i 0.759 0.552 0.439
Sn 2i 0.776 0.859 0.769
Sn 2i 0.238 0.954 0.571
Sn 2i 0.766 0.393 0.758
I 2i 0.194 0.757 0.858
I 2i 0.242 0.280 0.867
O 2i 0.854 0.330 0.551
O 2i 0.626 0.573 0.662
O 2i 0.885 0.880 0.568
Ca has 7 I/O at 2.32–3.45 Å; Sn has 3 or 5 I/O at 2.11–3.40 Å.

The relaxation of CaSn3I2O3 on the coarser k-mesh, printed by the script:
step   energy/eV  volume/Å³  force/(eV/Å)  pressure/GPa  cycles
   1  -329.37596    423.524        0.2231         0.791      13
   2    -329.385    432.045         0.227         0.252      16
   3  -329.40133     430.82        0.0285        -0.002      13
   4  -329.40186    431.109          0.01        -0.041      20

VASP's OSZICAR for CaSn3I2O3, on the final 4×3×3 k-mesh:
       N       E                     dE             d eps       ncg     rms          rms(c)
DAV:   1    -0.329379668738E+03   -0.32938E+03   -0.45869E+00  7272   0.235E+01    0.290E+00
DAV:   2    -0.329377002725E+03    0.26660E-02   -0.58282E-01  8104   0.124E+01    0.165E+00
DAV:   3    -0.329399342848E+03   -0.22340E-01   -0.23588E-01  8208   0.441E+00    0.119E+00
DAV:   4    -0.329400823198E+03   -0.14804E-02   -0.37295E-02  8208   0.404E+00    0.812E-01
DAV:   5    -0.329403958804E+03   -0.31356E-02   -0.19418E-02  8168   0.141E+00    0.202E-01
DAV:   6    -0.329403758296E+03    0.20051E-03   -0.33010E-03  8152   0.616E-01    0.815E-02
DAV:   7    -0.329403520472E+03    0.23782E-03   -0.40080E-04  7952   0.290E-01    0.418E-02
DAV:   8    -0.329403518116E+03    0.23560E-05   -0.59515E-05  5616   0.196E-01    0.192E-02
DAV:   9    -0.329403389207E+03    0.12891E-03   -0.55921E-05  5336   0.107E-01    0.100E-02
DAV:  10    -0.329403403230E+03   -0.14022E-04   -0.19958E-05  4080   0.873E-02    0.651E-03
DAV:  11    -0.329403395053E+03    0.81764E-05   -0.11128E-05  4088   0.437E-02    0.612E-03
DAV:  12    -0.329403392618E+03    0.24351E-05   -0.26396E-06  3480   0.436E-02
   1 F= -.32940339E+03 E0= -.32940339E+03  d E =-.211548E-31

CaI2, as DFT relaxed it:
P-3m1; a 4.473, b 4.473, c 6.995, α 90.0, β 90.0, γ 120.0
Ca 1a 0.000 0.000 0.000
I 2d 0.333 0.667 0.253
Ca has 6 I at 3.13 Å.

The relaxation of CaI2 on the coarser k-mesh, printed by the script:
step  energy/eV  volume/Å³  force/(eV/Å)  pressure/GPa  cycles
   1  -65.90548    127.952        0.0102        -0.441       8
   2  -65.91291    125.403        0.0121          -0.3       9
   3  -65.91653    119.159        0.0239         0.129      12
   4  -65.91865     121.65        0.0053        -0.034      12
   5  -65.91879    121.193        0.0005        -0.007      10

VASP's OSZICAR for CaI2, on the final 6×6×4 k-mesh:
       N       E                     dE             d eps       ncg     rms          rms(c)
DAV:   1    -0.659217865614E+02   -0.65922E+02   -0.62369E-01  1568   0.393E+00    0.190E+00
DAV:   2    -0.659198919546E+02    0.18946E-02   -0.24715E-02  2352   0.824E-01    0.118E+00
DAV:   3    -0.659194852470E+02    0.40671E-03   -0.45904E-03  2320   0.269E-01    0.170E-01
DAV:   4    -0.659194615847E+02    0.23662E-04   -0.59705E-04  2112   0.967E-02    0.699E-02
DAV:   5    -0.659194718406E+02   -0.10256E-04   -0.64377E-05  2512   0.371E-02    0.358E-02
DAV:   6    -0.659194732821E+02   -0.14415E-05   -0.37106E-06  1952   0.920E-03    0.164E-02
DAV:   7    -0.659194735511E+02   -0.26895E-06   -0.54112E-07  1712   0.438E-03
   1 F= -.65919474E+02 E0= -.65919474E+02  d E =-.168790E-23

SnI2, as DFT relaxed it:
R-3m; a 4.483, b 4.483, c 63.393, α 90.0, β 90.0, γ 120.0
Sn 3a 0.000 0.000 0.000
Sn 6c 0.667 0.333 0.889
I 6c 0.333 0.667 0.748
I 6c 0.333 0.667 0.971
I 6c 0.000 0.000 0.807
Sn has 6 I at 3.19 Å.

The relaxation of SnI2 on the coarser k-mesh, printed by the script:
step   energy/eV  volume/Å³  force/(eV/Å)  pressure/GPa  cycles
   1  -223.67143    393.861        0.0564        -0.488      11
   2  -223.70069    386.023        0.0596        -0.346      12
   3  -223.73061    374.041        0.0228        -0.148      11
   4  -223.73421    367.786        0.0065         0.004      10

VASP's OSZICAR for SnI2, on the final 6×6×1 k-mesh:
       N       E                     dE             d eps       ncg     rms          rms(c)
DAV:   1    -0.223714698653E+03   -0.22371E+03   -0.23423E+00  2456   0.119E+01    0.320E+00
DAV:   2    -0.223726838725E+03   -0.12140E-01   -0.17457E-01  2416   0.331E+00    0.194E+00
DAV:   3    -0.223737992570E+03   -0.11154E-01   -0.64659E-02  2608   0.148E+00    0.259E-01
DAV:   4    -0.223738354250E+03   -0.36168E-03   -0.46796E-03  2424   0.498E-01    0.185E-01
DAV:   5    -0.223738284881E+03    0.69369E-04   -0.46919E-04  2584   0.150E-01    0.146E-01
DAV:   6    -0.223738058197E+03    0.22668E-03   -0.24108E-04  1960   0.144E-01    0.611E-02
DAV:   7    -0.223737845391E+03    0.21281E-03   -0.13773E-04  2128   0.609E-02    0.143E-02
DAV:   8    -0.223737838400E+03    0.69906E-05   -0.12248E-06  1080   0.315E-02    0.772E-03
DAV:   9    -0.223737810631E+03    0.27769E-04   -0.42883E-06  1144   0.199E-02    0.178E-03
DAV:  10    -0.223737809619E+03    0.10125E-05   -0.12759E-06  1040   0.371E-02
   1 F= -.22373781E+03 E0= -.22373781E+03  d E =-.118167E-18

SnO2, as DFT relaxed it:
P42/mnm; a 4.747, b 4.747, c 3.201, α 90.0, β 90.0, γ 90.0
Sn 2a 0.500 0.500 0.500
O 4f 0.194 0.806 0.500
Sn has 6 O at 2.05–2.06 Å.

The relaxation of SnO2 on the coarser k-mesh, printed by the script:
step  energy/eV  volume/Å³  force/(eV/Å)  pressure/GPa  cycles
   1  -83.33598     72.544         0.046        -0.988       8
   2  -83.33777      72.13        0.0026         0.104       9

VASP's OSZICAR for SnO2, on the final 7×5×5 k-mesh:
       N       E                     dE             d eps       ncg     rms          rms(c)
DAV:   1    -0.833416142094E+02   -0.83342E+02   -0.18759E+00  4016   0.265E+01    0.229E+00
DAV:   2    -0.833385748555E+02    0.30394E-02   -0.94882E-02  3664   0.938E+00    0.171E+00
DAV:   3    -0.833402067335E+02   -0.16319E-02   -0.10046E-02  3616   0.102E+00    0.632E-01
DAV:   4    -0.833404469166E+02   -0.24018E-03   -0.78779E-04  3856   0.850E-01    0.641E-02
DAV:   5    -0.833404718774E+02   -0.24961E-04   -0.13515E-04  3952   0.106E-01    0.181E-02
DAV:   6    -0.833404690413E+02    0.28361E-05   -0.40207E-06  3328   0.112E-01    0.559E-03
DAV:   7    -0.833404681973E+02    0.84399E-06   -0.52064E-07  2208   0.148E-02
   1 F= -.83340468E+02 E0= -.83340468E+02  d E =-.139592E-38

CaO, as DFT relaxed it:
Fm-3m; a 4.777, b 4.777, c 4.777, α 90.0, β 90.0, γ 90.0
Ca 4a 0.000 0.000 0.000
O 4b 0.500 0.000 0.000
Ca has 6 O at 2.39 Å.

The relaxation of CaO on the coarser k-mesh, printed by the script:
step  energy/eV  volume/Å³  force/(eV/Å)  pressure/GPa  cycles
   1    -24.029     27.598             0        -1.466       8
   2  -24.03056      27.25             0         0.041      10

VASP's OSZICAR for CaO, on the final 8×8×8 k-mesh:
       N       E                     dE             d eps       ncg     rms          rms(c)
DAV:   1    -0.240864513313E+02   -0.24086E+02   -0.12873E+00  2320   0.599E+00    0.151E+00
DAV:   2    -0.240338835320E+02    0.52568E-01   -0.37497E-01  2912   0.306E+00    0.105E+00
DAV:   3    -0.240309543032E+02    0.29292E-02   -0.92681E-03  2672   0.598E-01    0.353E-01
DAV:   4    -0.240305406448E+02    0.41366E-03   -0.12870E-03  2736   0.309E-01    0.766E-02
DAV:   5    -0.240305692727E+02   -0.28628E-04   -0.12691E-04  2800   0.535E-02    0.267E-02
DAV:   6    -0.240305780617E+02   -0.87890E-05   -0.19935E-05  2352   0.396E-02    0.663E-03
DAV:   7    -0.240305776642E+02    0.39751E-06   -0.89534E-07  2160   0.656E-03
   1 F= -.24030578E+02 E0= -.24030578E+02  d E =-.964138E-44

The lowest states of the two searches for CaSnO2, in the potential:
group  atoms  Å³/atom  meV/atom
P21/c     16    16.72       0.0
P21/c     16    16.72       0.0
Pbca      32    16.57       4.2
Pbca      32    16.56       4.2
Pca21     16    16.57       5.2
Pca21     16    16.57       5.2
Cc        32    16.64      12.8
P21       48    16.66      14.5
P21       48    16.66      14.5
Pnma      16    16.05      14.9
Pnma      16    16.06      14.9
P21       32    16.64      16.2

The lowest of them:
P21/c; a 6.945, b 6.764, c 5.696, α 90.0, β 90.9, γ 90.0
Ca 4e 0.103 0.093 0.759
Sn 4e 0.362 0.612 0.742
O 4e 0.167 0.095 0.154
O 4e 0.197 0.685 0.034
Ca has 4 O at 2.24–2.37 Å; Sn has 3 O at 2.01–2.14 Å.

The lowest states of the two searches for CaSn2O3, in the potential:
group  atoms  Å³/atom  meV/atom
C2/m      12    17.17       0.0
C2/m      12    17.16       0.0
C2/m      12    17.72      11.1
C2/m      12    17.71      11.1
Pnma      24    17.91      11.2
C2/m      12    17.74      11.5
C2/m      12    17.75      11.5
Cmc21     12    17.98      12.1
Cmc21     12    17.98      12.1
Cm        24    16.87      14.0
P-1       12    17.20      15.3
Cm        24    17.20      16.3

The lowest of them:
C2/m; a 14.430, b 3.309, c 9.896, α 90.0, β 119.3, γ 90.0
Ca 4i 0.359 0.000 0.971
Sn 4i 0.868 0.500 0.302
Sn 4i 0.111 0.000 0.317
O 4i 0.161 0.000 0.859
O 4i 0.964 0.500 0.828
O 4i 0.706 0.500 0.213
Ca has 7 O at 2.30–2.53 Å; Sn has 3 O at 2.06–2.19 Å.

The lowest states of the two searches for Ca2Sn3O5, in the potential:
group  atoms  Å³/atom  meV/atom
P-1       20    17.94       0.0
P1        20    17.89      17.7
P21       20    17.53      23.2
P-1       20    17.66      23.5
P-1       20    17.66      23.5
P-1       20    17.85      23.7
P-1       20    17.85      23.7
P-1       20    17.69      28.0
P-1       20    17.70      28.0
P1        20    17.98      31.1
Aem2      20    18.17      35.2
P-1       20    17.86      39.8

The lowest of them:
P-1; a 6.293, b 7.774, c 8.030, α 102.4, β 94.7, γ 108.6
Ca 2i 0.684 0.179 0.931
Ca 2i 0.326 0.388 0.129
Sn 2i 0.101 0.991 0.766
Sn 2i 0.496 0.788 0.500
Sn 2i 0.907 0.518 0.314
O 2i 0.320 0.098 0.994
O 2i 0.709 0.485 0.090
O 2i 0.246 0.658 0.286
O 2i 0.957 0.270 0.191
O 2i 0.617 0.002 0.367
Ca has 5 or 6 O at 2.23–2.72 Å; Sn has 3 O at 2.02–2.14 Å.

The lowest states of the two searches for CaSnI2O, in the potential:
group  atoms  Å³/atom  meV/atom
P-1       10    28.76       0.0
C2/m      10    29.91       0.4
C2/m      20    29.15       0.5
Pbcm      20    28.34       2.6
Pbcm      20    28.34       2.6
C2/m      10    29.71       3.4
P-1       10    28.54       8.9
P-1       10    28.57       8.9
C2/m      10    29.39       9.2
Cm        10    30.09      12.4
Cm        10    30.10      12.4
Pmn21     20    29.65      13.3

The lowest of them:
P-1; a 4.164, b 8.283, c 9.154, α 109.1, β 90.1, γ 104.5
Ca 2i 0.658 0.817 0.962
Sn 2i 0.775 0.052 0.689
I 2i 0.431 0.364 0.769
I 2i 0.120 0.741 0.665
O 2i 0.792 0.085 0.919
Ca has 7 I/O at 2.31–3.46 Å; Sn has 5 I/O at 2.03–3.20 Å.

The lowest states of the two searches for CaSn2I2O2, in the potential:
group  atoms  Å³/atom  meV/atom
P21/m     14    25.04       0.0
P21/m     14    25.06       0.0
C2/m      14    26.67      15.9
P1        28    26.75      19.5
Pnma      28    26.84      20.5
P-1       28    26.61      21.1
Cm        14    26.11      23.7
P1        28    25.69      25.0
P1        28    25.74      25.7
P1        28    25.82      26.4
Pm        28    25.00      27.4
Pm        28    26.15      29.9

The lowest of them:
P21/m; a 7.804, b 5.737, c 7.840, α 90.0, β 92.8, γ 90.0
Ca 2e 0.864 0.750 0.939
Sn 2e 0.246 0.750 0.741
Sn 2e 0.977 0.250 0.646
I 2e 0.311 0.250 0.459
I 2e 0.628 0.250 0.880
O 4f 0.934 0.502 0.178
Ca has 7 I/O at 2.36–3.43 Å; Sn has 3 or 4 I/O at 2.08–3.36 Å.

The lowest states of the two searches for CaSn3I2O3, in the potential:
group  atoms  Å³/atom  meV/atom
P-1       18    23.53       0.0
P21       18    24.42       0.4
P1        18    24.48       0.8
P1        18    24.38       4.6
P-1       18    23.62       5.9
Ima2      18    24.90      13.2
C2/m      18    24.07      18.8
P-1       18    24.31      20.0
P1        18    24.62      29.6
P-1       18    25.49      30.6
P-1       18    25.35      34.9
P1        18    25.83      35.8

The lowest of them:
P-1; a 6.403, b 7.789, c 9.345, α 101.1, β 99.2, γ 107.7
Ca 2i 0.759 0.551 0.436
Sn 2i 0.781 0.858 0.773
Sn 2i 0.238 0.955 0.571
Sn 2i 0.766 0.393 0.760
I 2i 0.198 0.758 0.860
I 2i 0.242 0.282 0.870
O 2i 0.853 0.328 0.552
O 2i 0.628 0.573 0.664
O 2i 0.887 0.881 0.569
Ca has 7 I/O at 2.32–3.41 Å; Sn has 3 or 5 I/O at 2.10–3.39 Å.

The lowest states of the two searches for Ca2Sn3I2O4, in the potential:
group  atoms  Å³/atom  meV/atom
Cm        22    22.70       0.0
P3m1      11    22.72       0.1
Cm        11    22.72       0.1
P1        11    22.70       0.2
P1        22    22.91      14.4
P1        22    22.91      14.6
P1        22    23.04      24.4
P1        22    22.70      28.9
P1        22    22.71      28.9
P1        22    22.63      30.6
P1        22    22.66      34.2
P1        22    22.81      37.8

The lowest of them:
Cm; a 11.744, b 6.794, c 12.517, α 90.0, β 90.4, γ 90.0
Ca 2a 0.318 0.000 0.651
Ca 2a 0.646 0.000 0.548
Ca 2a 0.345 0.000 0.151
Ca 2a 0.684 0.000 0.049
Sn 4b 0.576 0.241 0.775
Sn 2a 0.818 0.000 0.769
Sn 4b 0.595 0.241 0.271
Sn 2a 0.836 0.000 0.278
I 2a 0.010 0.000 0.543
I 2a 0.319 0.000 0.909
I 2a 0.990 0.000 0.043
I 2a 0.350 0.000 0.410
O 2a 0.661 0.000 0.863
O 4b 0.726 0.210 0.677
O 2a 0.511 0.000 0.683
O 2a 0.672 0.000 0.363
O 4b 0.747 0.215 0.182
O 2a 0.537 0.000 0.175
Ca has 4 or 5 I/O at 2.27–3.59 Å; Sn has 3 or 4 I/O at 2.12–3.47 Å.

The lowest states of the two searches for Ca2SnI2O3, in the potential:
group  atoms  Å³/atom  meV/atom
C2/m      16    21.82       0.0
C2/m      16    21.82       0.0
Cm        32    21.80       6.0
Pm        32    21.79       6.4
C2/m      32    21.52      10.6
Cm        16    21.75      12.7
Cm        16    21.75      12.7
C2/m      16    22.48      12.7
P1        32    22.06      17.3
P1        32    22.05      18.2
P1        32    22.13      20.0
Pm        32    21.75      22.8

The lowest of them:
C2/m; a 18.290, b 3.976, c 12.086, α 90.0, β 127.4, γ 90.0
Ca 4i 0.110 0.000 0.267
Ca 4i 0.222 0.500 0.858
Sn 4i 0.593 0.000 0.022
I 4i 0.049 0.000 0.711
I 4i 0.219 0.000 0.613
O 4i 0.620 0.500 0.082
O 4i 0.297 0.000 0.968
O 4i 0.041 0.500 0.139
Ca has 7 or 8 I/O at 2.31–3.55 Å; Sn has 5 O at 1.94–2.13 Å.

The lowest states of the two searches for Ca4I6O, in the potential:
group  atoms  Å³/atom  meV/atom
P21/m     22    34.93       0.0
P21/m     22    35.15       8.0
P21/m     22    35.16       8.0
Pm        22    35.10       9.0
Pm        22    35.08       9.2
Pm        22    35.02      10.4
P21/m     22    35.18      18.0
P21       22    35.18      18.0
Pm        22    34.58      19.2
Pm        22    35.03      19.5
Pm        22    35.12      19.7
Pm        22    34.66      21.2

The lowest of them:
P21/m; a 6.991, b 4.321, c 25.491, α 90.0, β 93.6, γ 90.0
Ca 2e 0.890 0.750 0.116
Ca 2e 0.023 0.250 0.577
Ca 2e 0.847 0.750 0.971
Ca 2e 0.928 0.250 0.270
I 2e 0.611 0.250 0.064
I 2e 0.248 0.250 0.474
I 2e 0.201 0.750 0.321
I 2e 0.706 0.250 0.373
I 2e 0.661 0.750 0.220
I 2e 0.161 0.250 0.168
O 2e 0.963 0.250 0.956
Ca has 4 or 6 I/O at 2.15–3.27 Å.

The lowest states of the two searches for Sn4I6O, in the potential:
group  atoms  Å³/atom  meV/atom
P-1       44    33.88       0.0
P-1       44    33.88       0.0
P-1       44    33.97       0.3
P-1       22    36.16       1.6
P-1       22    36.18       1.6
C2        22    33.83       1.9
C2        22    33.83       1.9
P-6       22    36.61       4.2
P1        22    33.87       5.9
Cc        22    36.43       7.2
P1        44    34.38      11.8
P1        22    36.66      12.6

The lowest of them:
P-1; a 7.358, b 8.718, c 24.371, α 89.4, β 87.9, γ 72.6
Sn 2i 0.927 0.887 0.874
Sn 2i 0.068 0.634 0.131
Sn 2i 0.040 0.868 0.413
Sn 2i 0.962 0.630 0.588
Sn 2i 0.797 0.932 0.024
Sn 2i 0.205 0.646 0.988
Sn 2i 0.452 0.507 0.722
Sn 2i 0.543 0.996 0.282
I 2i 0.676 0.689 0.929
I 2i 0.397 0.780 0.078
I 2i 0.218 0.818 0.525
I 2i 0.781 0.679 0.475
I 2i 0.158 0.830 0.683
I 2i 0.843 0.667 0.316
I 2i 0.633 0.965 0.602
I 2i 0.370 0.536 0.394
I 2i 0.733 0.686 0.757
I 2i 0.265 0.818 0.244
I 2i 0.226 0.563 0.846
I 2i 0.747 0.959 0.160
O 2i 0.987 0.708 0.050
O 2i 0.033 0.886 0.957
Sn has 3 to 7 I/O at 2.11–3.55 Å.

The lowest states of the two searches for Sn4I2O3, in the potential:
group  atoms  Å³/atom  meV/atom
P-1       18    25.93       0.0
P-1       18    25.93       0.0
C2/c      18    24.17       4.8
C2/c      18    24.18       4.8
P-1       18    25.55       5.9
P-1       18    25.21       6.1
C2/c      54    24.15       6.2
Pbcn      36    24.12       7.0
Ibam      18    23.81       7.4
Ibam      18    23.81       7.4
Pbcn      36    23.84       7.4
Pbcn      36    23.84       7.4

The lowest of them:
P-1; a 6.694, b 7.595, c 9.827, α 99.8, β 107.6, γ 92.6
Sn 2i 0.218 0.903 0.995
Sn 2i 0.857 0.556 0.684
Sn 2i 0.203 0.400 0.958
Sn 2i 0.884 0.067 0.651
I 2i 0.263 0.699 0.650
I 2i 0.492 0.226 0.683
O 2i 0.007 0.335 0.745
O 2i 0.965 0.023 0.865
O 2i 0.037 0.641 0.936
Sn has 3 or 4 I/O at 2.07–3.36 Å.
